# A pull to the peak of the stress for Rh: GeRh8Au3

Its self-consistent runs, the preliminary ones and those for corrections included. Energies and band edges depend on the cutoff and k-points, and different programs and functionals share no zero
| Program | Functional | Cutoff (eV) | Cell | Å³/atom | k-points | Energy (eV) | Pressure (GPa) | Largest force (eV/Å) |
| --- | --- | --- | --- | --- | --- | --- | --- | --- |
| Our DFT code | r2scan+rvv10 | 500 | Rh1 | 13.583 | 220 | −6413.70268 | −0.004 | 0.0000 |
| Our DFT code | r2scan+rvv10 | 500 | Rh1 | 13.584 | 455 | −6413.70231 | 0.000 | 0.0000 |
| Our DFT code | r2scan+rvv10 | 500 | Rh1 | 13.643 | 1992 | −6413.70174 | −1.259 | 0.0000 |
| Our DFT code | r2scan+rvv10 | 500 | Rh1 | 13.837 | 1992 | −6413.69866 | −5.189 | 0.0000 |
| Our DFT code | r2scan+rvv10 | 500 | Rh1 | 13.636 | 1992 | −6413.70175 | −1.111 | 0.0000 |
| Our DFT code | r2scan+rvv10 | 500 | Rh1 | 13.784 | 1992 | −6413.68114 | −3.720 | 0.0000 |
| Our DFT code | r2scan+rvv10 | 500 | Rh1 | 13.811 | 1992 | −6413.68118 | −4.280 | 0.0000 |
| Our DFT code | r2scan+rvv10 | 500 | Rh1 | 14.028 | 1992 | −6413.62051 | −7.079 | 0.0000 |
| Our DFT code | r2scan+rvv10 | 500 | Rh1 | 14.066 | 1992 | −6413.62061 | −7.802 | 0.0000 |
| Our DFT code | r2scan+rvv10 | 500 | Rh1 | 14.303 | 1992 | −6413.53166 | −9.895 | 0.0000 |
| Our DFT code | r2scan+rvv10 | 500 | Rh1 | 14.326 | 1992 | −6413.53169 | −10.301 | 0.0000 |
| Our DFT code | r2scan+rvv10 | 500 | Rh1 | 14.570 | 1992 | −6413.42656 | −11.628 | 0.0000 |
| Our DFT code | r2scan+rvv10 | 500 | Rh1 | 14.798 | 1992 | −6413.31563 | −12.022 | 0.0000 |
| Our DFT code | r2scan+rvv10 | 500 | Rh1 | 15.010 | 1992 | −6413.20232 | −11.623 | 0.0000 |
| Our DFT code | r2scan+rvv10 | 500 | Rh1 | 15.070 | 1992 | −6413.20250 | −12.556 | 0.0000 |
| Our DFT code | r2scan+rvv10 | 500 | Rh1 | 15.330 | 1992 | −6413.08736 | −12.347 | 0.0000 |
| Our DFT code | r2scan+rvv10 | 500 | Rh1 | 15.365 | 1992 | −6413.08742 | −12.861 | 0.0000 |
| Our DFT code | r2scan+rvv10 | 500 | Rh1 | 15.649 | 1992 | −6412.97204 | −12.529 | 0.0000 |
| Our DFT code | r2scan+rvv10 | 500 | Rh1 | 15.674 | 1992 | −6412.97206 | −12.889 | 0.0000 |
| Our DFT code | r2scan+rvv10 | 500 | Rh1 | 15.974 | 1992 | −6412.85887 | −12.395 | 0.0000 |
| Our DFT code | r2scan+rvv10 | 500 | Rh1 | 15.994 | 1992 | −6412.85888 | −12.660 | 0.0000 |
| Our DFT code | r2scan+rvv10 | 500 | Rh1 | 16.305 | 1992 | −6412.74947 | −12.007 | 0.0000 |
| Our DFT code | r2scan+rvv10 | 500 | Rh1 | 16.322 | 1992 | −6412.74947 | −12.223 | 0.0000 |
